# Thermodynamic integration for S3: Na4Li4In5Cu5P6

Its self-consistent runs, the preliminary ones and those for corrections included. Energies and band edges depend on the cutoff and k-points, and different programs and functionals share no zero
| Program | Functional | Cutoff (eV) | Cell | Å³/atom | k-points | Energy (eV) | Pressure (GPa) | Largest force (eV/Å) |
| --- | --- | --- | --- | --- | --- | --- | --- | --- |
| VASP | r2scan+rvv10 | 600 | Na8Li8Cu10In10P12 | 18.359 | 30 | −511.45218 | −0.070 | 0.1163 |
| VASP | r2scan+rvv10 | 600 | Na16Li16Cu20In20P24 | 20.613 | 7 | −1001.18151 | −1.251 | 2.2755 |
| VASP | r2scan+rvv10 | 600 | Na16Li16Cu20In20P24 | 19.420 | 7 | −1012.40337 | −1.115 | 1.9153 |
| VASP | r2scan+rvv10 | 600 | Na16Li16Cu20In20P24 | 21.215 | 10 | −989.96583 | −0.277 | 2.8386 |
| VASP | r2scan+rvv10 | 600 | Na16Li16Cu20In20P24 | 18.263 | 7 | −1020.33276 | 0.567 | 1.4647 |
| VASP | r2scan+rvv10 | 600 | Na16Li16Cu20In20P24 | 22.249 | 7 | −989.26361 | −1.744 | 2.9666 |
| VASP | r2scan+rvv10 | 600 | Na16Li16Cu20In20P24 | 21.672 | 7 | −992.37106 | −0.916 | 2.4091 |
| VASP | r2scan+rvv10 | 600 | Na16Li16Cu20In20P24 | 20.051 | 10 | −1010.92067 | −2.327 | 1.9061 |
| VASP | r2scan+rvv10 | 600 | Na16Li16Cu20In20P24 | 18.797 | 7 | −1014.90604 | 0.152 | 1.8212 |
| VASP | r2scan+rvv10 | 600 | Na16Li16Cu20In20P24 | 22.039 | 7 | −988.91461 | −1.461 | 2.3204 |
| VASP | r2scan+rvv10 | 600 | Na16Li16Cu20In20P24 | 19.276 | 7 | −1016.45059 | −1.633 | 1.6372 |
| VASP | r2scan+rvv10 | 600 | Na16Li16Cu20In20P24 | 18.661 | 10 | −1019.39497 | −0.473 | 1.2248 |
| VASP | r2scan+rvv10 | 600 | Na16Li16Cu20In20P24 | 18.423 | 7 | −1017.83032 | 0.321 | 1.6296 |
| VASP | r2scan+rvv10 | 600 | Na16Li16Cu20In20P24 | 23.066 | 7 | −983.48255 | −1.304 | 2.9274 |
